# Inelastic neutron scattering: Al3Co2Cu9B2P2Cl36, polymorph F3

The nominal charges in Al3Co2Cu9B2P2Cl36 are Al +3, Co +3, Cu +1, B +3, P +3 and Cl -1.

Inelastic neutron scattering of polymorph F3: peaks of a powder's coherent one-phonon spectrum at 20 K, from the learned potential's phonons, averaged over Q from 2 to 10 1/Å
Polymorph F3 is an ensemble of orderings, and the values are those of ordering F3-2 (P1, 54 atoms) alone. It stands for 71% of the weight at 300 K, which is its own and that of any other orderings that weren't calculated and are assigned to it. It is periodic, so disorder among the sites isn't included.
A peak is a bin, 1.22 meV wide, that stands over three combined standard errors above the dip between it and any higher one. The search starts after the first bin that lies wholly above 0.1 THz, and at most the ten highest are listed.
| Energy (meV) | THz | S (fm² per meV and atom) | Standard error of S over ten batches of directions |
| --- | --- | --- | --- |
| 4.3 | 1.03 | 0.9392 | ±0.0073 |
| 6.7 | 1.62 | 0.8897 | ±0.0067 |
| 15.2 | 3.68 | 0.2044 | ±0.0020 |
| 18.9 | 4.57 | 0.1361 | ±0.0028 |
| 21.3 | 5.16 | 0.2153 | ±0.0019 |
| 27.4 | 6.63 | 0.1112 | ±0.0014 |
| 31.1 | 7.51 | 0.1316 | ±0.0013 |
| 36.0 | 8.69 | 0.0597 | ±0.0008 |
| 43.3 | 10.46 | 0.0566 | ±0.0006 |
| 50.6 | 12.23 | 0.0345 | ±0.0004 |

Limits and warnings
The bars cover the sampling alone. Incoherent scattering, absorption, scattering by several phonons and the modes' widths are left out, as is which Q and E an instrument can reach.
In ordering F3-2 55% of the rms force at 600 K isn't harmonic, so its values at that temperature and above are rough.
For Cu in ordering F3-2 57% of the rms force isn't harmonic at 300 K, so that element's motion is rough from there.
In ordering F3-1 43% of the rms force at 300 K isn't harmonic, so its values at that temperature and above are rough.
No separate long-range electric term is added to the phonons, so the splitting of longitudinal from transverse optical modes is missing at Γ and rough near it.
Neutrons are strongly absorbed by natural B, and that absorption is left out.
The potential has no spins, and magnetic scattering is left out.

Wall time and hardware
The phonons, the pair distributions and the neutron spectra together, in the learned potential, for ordering F3-2 (54 atoms in the cell): 36 s on one H100 and 20 CPU cores, both shared with up to five other calculations.
The phonons, the pair distributions and the neutron spectra together, in the learned potential, for ordering F3-1 (54 atoms in the cell): 35 s on one H100 and 20 CPU cores, both shared with up to five other calculations.
